# Phonons of FeSe2 in DFT: Fe3Si4Se12F

Calculated with VASP (r²SCAN+rVV10) and phonopy.

## The displacements

| Run | Atom | Displacement (Å) | Energy above the undisplaced cell (meV) | Restoring force over displacement (eV/Å²) | Electronic steps |
| --- | --- | --- | --- | --- | --- |
| 1 | Fe 1 | 0.0000 −0.0094 −0.0176 | 3.24 | 16.177 | 26 |
| 2 | Fe 1 | −0.0171 0.0103 0.0000 | 2.88 | 14.335 | 25 |
| 3 | Se 25 | 0.0000 −0.0094 −0.0176 | 2.40 | 12.402 | 28 |
| 4 | Se 25 | −0.0171 0.0103 0.0000 | 2.63 | 11.588 | 25 |
| 5 | Se 25 | 0.0000 0.0094 0.0176 | 2.60 | 12.507 | 27 |
| 6 | Se 25 | 0.0171 −0.0103 0.0000 | 1.96 | 11.300 | 27 |
| 7 | Fe 1 | 0.0000 0.0094 0.0176 | 3.24 | 16.213 | 25 |
| 8 | Fe 1 | 0.0171 −0.0103 0.0000 | 2.88 | 14.320 | 30 |

## The run that the report quotes

```
DAV:  19    -0.106953657374E+04   -0.19874E-04   -0.15429E-03 12496   0.687E-01    0.153E-01
DAV:  20    -0.106953650514E+04    0.68602E-04   -0.62035E-04 12344   0.369E-01    0.668E-02
DAV:  21    -0.106953653913E+04   -0.33991E-04   -0.31786E-04 11168   0.301E-01    0.692E-02
DAV:  22    -0.106953651616E+04    0.22967E-04   -0.15648E-04 10456   0.197E-01    0.209E-02
DAV:  23    -0.106953652859E+04   -0.12434E-04   -0.88246E-05 10080   0.878E-02    0.208E-02
DAV:  24    -0.106953652943E+04   -0.83339E-06   -0.35256E-05  7448   0.832E-02    0.954E-03
DAV:  25    -0.106953653103E+04   -0.16049E-05   -0.13319E-05  5976   0.339E-02
   1 F= -.10695365E+04 E0= -.10695365E+04  d E =-.197232E-26
```

```
  FREE ENERGIE OF THE ION-ELECTRON SYSTEM (eV)
  ---------------------------------------------------
  free  energy   TOTEN  =     -1069.53653103 eV

  energy  without entropy=    -1069.53653103  energy(sigma->0) =    -1069.53653103
 POSITION                                       TOTAL-FORCE (eV/Angst)
 -----------------------------------------------------------------------------------
      0.00000     -5.73170    -10.69648        -0.006735     -0.153495     -0.285628
     -0.00000      5.74115     -7.14274        -0.001209     -0.004717      0.019666
      0.00000      5.74115     -3.57137         0.000238      0.000448      0.001262
     -4.76526      5.74115      0.00000        -0.000447      0.000208     -0.002383
     -4.76526      0.00000     -7.14274         0.002815      0.000063      0.001431
      4.76526      5.74115     -3.57137         0.002587      0.000755      0.000960
      0.00000      5.74115      0.00000        -0.001260      0.007617     -0.001195
      0.00000      0.00000     -7.14274         0.000216     -0.000120      0.001025
     -0.00000     -0.00000     -3.57137        -0.000803     -0.004100      0.018752
      4.76526      5.74115      0.00000        -0.000359      0.000785     -0.002802
      4.76526      0.00000     -7.14274        -0.000173      0.001187      0.001592
     -4.76526      5.74115     -3.57137        -0.000356      0.001190      0.001141
      2.38263     -2.87057     -8.92842         0.001023      0.008543     -0.004512
     -7.14789      2.87057     -5.35705        -0.000398      0.001550      0.002376
      2.38263      8.61172     -1.78568        -0.005500      0.002850     -0.000870
     -2.38263      2.87057     -8.92842        -0.000379     -0.006265     -0.006064
     -2.38263      2.87057     -5.35705         0.000802     -0.001566      0.000686
     -2.38263      2.87057     -1.78568        -0.002086     -0.001416     -0.008764
      2.38263      2.87057     -8.92842        -0.002109     -0.001211     -0.009170
      2.38263      2.87057     -5.35705         0.000978     -0.001316      0.001294
      2.38263      2.87057     -1.78568        -0.000649     -0.006570     -0.006213
     -2.38263     -2.87057     -8.92842        -0.005633      0.003310     -0.001511
      7.14789      2.87057     -5.35705        -0.000716      0.001692      0.002772
     -2.38263      8.61172     -1.78568         0.000830      0.008013     -0.003968
      1.01697      2.12120      0.00000         0.022944      0.022353      0.034802
     -8.51355      2.12120     -7.14274         0.012648     -0.012448     -0.004046
      1.01697      7.86235     -3.57137         0.012945     -0.010572     -0.001167
     -3.74829      7.86235      0.00000         0.011964     -0.010088      0.000563
     -3.74829      2.12120     -7.14274         0.012334     -0.008003      0.001101
     -3.74829      2.12120     -3.57137         0.012370     -0.008491      0.000259
      1.01697      7.86235      0.00000         0.013360     -0.005553      0.001392
      1.01697      2.12120     -7.14274         0.011564     -0.009045      0.000295
      1.01697      2.12120     -3.57137         0.012653     -0.006940     -0.001953
      5.78223      7.86235      0.00000         0.013649     -0.009403      0.000053
      5.78223      2.12120     -7.14274         0.013654     -0.010277     -0.000761
      5.78223      2.12120     -3.57137         0.013168     -0.011358      0.000791
      3.74829      3.61994      0.00000        -0.012872      0.009006      0.000578
     -5.78223      3.61994     -7.14274        -0.012192      0.007627      0.000738
     -5.78223      3.61994     -3.57137        -0.011275      0.008976     -0.001243
     -1.01697      9.36109      0.00000        -0.002449      0.039671      0.034074
     -1.01697      3.61994     -7.14274        -0.012506      0.012499     -0.002175
     -1.01697      3.61994     -3.57137        -0.013526      0.009846      0.000115
     -5.78223      3.61994      0.00000        -0.010845      0.010237      0.000032
      3.74829      3.61994     -7.14274        -0.012697      0.010600      0.000600
      3.74829      3.61994     -3.57137        -0.013074      0.010893      0.001262
     -1.01697      3.61994      0.00000        -0.011552      0.013233      0.001188
     -1.01697     -2.12120     -7.14274        -0.012093      0.008340     -0.000758
      8.51355      3.61994     -3.57137        -0.012648      0.006781     -0.003908
     -6.13092      0.74937     -8.92842         0.013938      0.011052      0.002825
      3.39960      6.49052     -5.35705         0.012138      0.009103     -0.000226
      3.39960      6.49052     -1.78568         0.013797      0.009065      0.000223
     -1.36566      0.74937     -8.92842         0.011407      0.009803      0.000268
     -1.36566      0.74937     -5.35705         0.012492      0.010385      0.000326
     -1.36566      0.74937     -1.78568         0.018141      0.024769      0.048591
      3.39960      0.74937     -8.92842         0.013008      0.009196      0.001190
      3.39960      0.74937     -5.35705         0.013009      0.009566     -0.000090
     -6.13092      6.49052     -1.78568         0.010005      0.005147     -0.002081
      8.16486      0.74937     -8.92842         0.004632      0.037978      0.061956
     -1.36566      6.49052     -5.35705         0.012900      0.009296     -0.001198
     -1.36566      6.49052     -1.78568         0.011408      0.007580     -0.000918
      1.36566     -0.74937     -8.92842        -0.013385     -0.012004     -0.000719
      1.36566     -0.74937     -5.35705        -0.012681     -0.009887     -0.000657
     -8.16486      4.99178     -1.78568        -0.017718      0.016638      0.056202
      6.13092     -0.74937     -8.92842        -0.015686     -0.013850     -0.002621
     -3.39960      4.99178     -5.35705        -0.012520     -0.009553     -0.000111
     -3.39960      4.99178     -1.78568        -0.012675     -0.009446      0.001608
      1.36566      4.99178     -8.92842        -0.005644      0.005701      0.051080
      1.36566      4.99178     -5.35705        -0.012946     -0.008650     -0.000294
      1.36566      4.99178     -1.78568        -0.013452     -0.009618      0.000367
     -3.39960     -0.74937     -8.92842        -0.011661     -0.009642     -0.000494
     -3.39960     -0.74937     -5.35705        -0.013151     -0.010091     -0.000247
      6.13092      4.99178     -1.78568        -0.011555     -0.007857      0.003312
 -----------------------------------------------------------------------------------
    total drift:                               -0.000957      0.000047      0.000338
```

## Frequencies at the wave vectors that the supercell holds, in THz

(0.333, 0.000, 0.000): 3.14 3.50 4.94 4.99 5.78 6.25 6.28 6.31 6.42 6.97 7.22 7.74 7.79 7.94 8.57 9.08 9.15 9.97

(0.000, 0.500, 0.000): 3.43 3.43 3.80 3.80 5.42 5.42 5.57 5.57 5.68 5.68 7.68 7.68 9.07 9.07 9.08 9.08 9.68 9.68

(−0.167, −0.250, 0.500): 3.69 3.69 4.07 4.07 5.40 5.40 5.87 5.87 6.23 6.23 7.38 7.38 8.74 8.74 9.07 9.07 9.80 9.80

(−0.333, 0.500, 0.000): 3.97 3.97 4.69 4.69 5.84 5.84 6.30 6.30 6.65 6.65 7.16 7.16 8.27 8.27 8.84 8.84 9.31 9.31

(0.500, −0.250, 0.500): 4.35 4.35 5.54 5.54 5.62 5.62 5.87 5.87 7.05 7.05 7.36 7.36 8.37 8.37 8.93 8.93 9.18 9.18

Further known sources of error: the phonons' missing dipole–dipole term.
